# Excerpts of the DFT runs: CsZnCuF4

Calculated with VASP (r²SCAN+rVV10).

The nominal charges in CsZnCuF4 are Cs +1, Zn +2, Cu +1 and F -1.

VASP, the last line of OSZICAR for every state that had DFT:
polymorph S1, state S1, 28 atoms: 1 F= -.29154581E+03 E0= -.29154581E+03  d E =-.197117E-29
    E0 / atoms = -291.54581 / 28 = -10.41235 eV
polymorph S2, state S2, 56 atoms: 1 F= -.58273872E+03 E0= -.58273872E+03  d E =-.812855E-18
    E0 / atoms = -582.73872 / 56 = -10.40605 eV
polymorph S32, state S32, 56 atoms: 1 F= -.58242565E+03 E0= -.58242565E+03  d E =-.915834E-21
    E0 / atoms = -582.42565 / 56 = -10.40046 eV
polymorph S41, state S41, 28 atoms: 1 F= -.29115069E+03 E0= -.29115069E+03  d E =-.512291E-12
    E0 / atoms = -291.15069 / 28 = -10.39824 eV
polymorph S3, state S3, 28 atoms: 1 F= -.29109574E+03 E0= -.29109574E+03  d E =-.225470E-14
    E0 / atoms = -291.09574 / 28 = -10.39628 eV
polymorph S7, state S7, 42 atoms: 1 F= -.43663836E+03 E0= -.43663836E+03  d E =-.348899E-24
    E0 / atoms = -436.63836 / 42 = -10.39615 eV
polymorph S9, state S9, 56 atoms: 1 F= -.58218118E+03 E0= -.58218118E+03  d E =-.757144E-30
    E0 / atoms = -582.18118 / 56 = -10.39609 eV
polymorph S49, state S49, 56 atoms: 1 F= -.58213006E+03 E0= -.58213006E+03  d E =-.135642E-12
    E0 / atoms = -582.13006 / 56 = -10.39518 eV
polymorph S4, state S4, 56 atoms: 1 F= -.58209951E+03 E0= -.58209951E+03  d E =-.283832E-20
    E0 / atoms = -582.09951 / 56 = -10.39463 eV
polymorph S10, state S10, 42 atoms: 1 F= -.43654932E+03 E0= -.43654932E+03  d E =-.409867E-27
    E0 / atoms = -436.54932 / 42 = -10.39403 eV
polymorph S5, state S5, 14 atoms: 1 F= -.14550425E+03 E0= -.14550425E+03  d E =-.209642E-22
    E0 / atoms = -145.50425 / 14 = -10.39316 eV
polymorph S168, state S168, 14 atoms: 1 F= -.14547852E+03 E0= -.14547852E+03  d E =-.695160E-29
    E0 / atoms = -145.47852 / 14 = -10.39132 eV
polymorph S61, state S61, 28 atoms: 1 F= -.29083835E+03 E0= -.29083835E+03  d E =-.927202E-29
    E0 / atoms = -290.83835 / 28 = -10.38708 eV
polymorph S102, state S102, 56 atoms: 1 F= -.58158496E+03 E0= -.58158496E+03  d E =-.495397E-13
    E0 / atoms = -581.58496 / 56 = -10.38545 eV
polymorph S131, state S131, 14 atoms: 1 F= -.14516921E+03 E0= -.14516921E+03  d E =-.114175E-12
    E0 / atoms = -145.16921 / 14 = -10.36923 eV
The same for the competing phases that are in no reaction up to 1200 K:
CsF (a lone molecule), 2 atoms: 1 F= -.32847700E+02 E0= -.32847700E+02  d E =-.133256E-15
    E0 / atoms = -32.84770 / 2 = -16.42385 eV
CuF2 (a lone molecule), 3 atoms: 1 F= -.18717136E+02 E0= -.18717136E+02  d E =-.125995E-13  mag=     1.0000
    E0 / atoms = -18.71714 / 3 = -6.23905 eV
F2Zn (a lone molecule), 3 atoms: 1 F= -.19083836E+02 E0= -.19083836E+02  d E =-.485511E-26
    E0 / atoms = -19.08384 / 3 = -6.36128 eV

VASP's OSZICAR for state S1:
       N       E                     dE             d eps       ncg     rms          rms(c)
DAV:   1    -0.292342297721E+03   -0.29234E+03   -0.62670E+00  8790   0.315E+01    0.110E+01
DAV:   2    -0.292858256128E+03   -0.51596E+00   -0.91461E+00  8415   0.418E+01    0.134E+01
DAV:   3    -0.291528685556E+03    0.13296E+01   -0.24405E+00  8010   0.213E+01    0.264E+00
DAV:   4    -0.291544931038E+03   -0.16245E-01   -0.60363E-01 10005   0.457E+00    0.215E+00
DAV:   5    -0.291553155288E+03   -0.82242E-02   -0.15524E-01  7860   0.316E+00    0.131E+00
DAV:   6    -0.291546761079E+03    0.63942E-02   -0.29418E-02 11505   0.225E+00    0.593E-01
DAV:   7    -0.291545814152E+03    0.94693E-03   -0.77380E-03 10095   0.778E-01    0.193E-01
DAV:   8    -0.291545873186E+03   -0.59035E-04   -0.22047E-03 11085   0.248E-01    0.955E-02
DAV:   9    -0.291545848224E+03    0.24963E-04   -0.12112E-04  8460   0.119E-01    0.669E-02
DAV:  10    -0.291545818023E+03    0.30201E-04   -0.52227E-05  6555   0.105E-01    0.344E-02
DAV:  11    -0.291545813111E+03    0.49115E-05   -0.43616E-05  6915   0.578E-02
   1 F= -.29154581E+03 E0= -.29154581E+03  d E =-.197117E-29

VASP's OUTCAR for state S1, positions and forces, with the atoms in the order F F F F F F F F F F F F F F F F Cu Cu Cu Cu Zn Zn Zn Zn Cs Cs Cs Cs:
 POSITION                                       TOTAL-FORCE (eV/Angst)
 -----------------------------------------------------------------------------------
      4.63311      0.27202      3.61203         0.003956      0.004406      0.004433
      3.20937      4.94278      4.07043         0.006057     -0.004816      0.005346
      4.64652      3.61283      2.03641        -0.004021      0.005307     -0.003349
      1.53381      3.12174      7.92252         0.004021     -0.005307      0.003349
      6.08358      6.04793      1.50155        -0.000487     -0.002975      0.004566
      2.99807      0.69919      8.46613         0.000878     -0.001025     -0.008451
      0.09675      0.68664      8.45739         0.000487      0.002975     -0.004566
      3.18226      6.03538      1.49281        -0.000878      0.001025      0.008451
      4.63720      5.75699      9.08782         0.000095      0.003181     -0.004861
      1.54313      0.97758      0.87112        -0.000095     -0.003181      0.004861
      6.03942      4.95748      4.09036         0.007485     -0.001940     -0.011590
      2.97096      1.79179      5.88851        -0.006057      0.004816     -0.005346
      0.14091      1.77709      5.86858        -0.007485      0.001940      0.011590
      1.54308      5.57644      9.20483        -0.000566      0.003805     -0.000476
      4.63725      1.15813      0.75410         0.000566     -0.003805      0.000476
      1.54722      6.46254      6.34691        -0.003956     -0.004406     -0.004433
      3.09016      3.36728      4.97947        -0.000000     -0.000000     -0.000000
     -0.00390      3.35961      4.97646        -0.000000     -0.000000     -0.000000
      4.63792      1.98047      2.89317         0.001142     -0.004861      0.003957
      1.54241      4.75409      7.06576        -0.001142      0.004861     -0.003957
      3.09407      0.00767      0.00301         0.000000     -0.000000     -0.000000
      0.00000      0.00000      0.00000        -0.000000     -0.000000     -0.000000
      1.54885      1.18108      7.25477         0.008709      0.005850      0.004097
      4.63148      5.55349      2.70417        -0.008709     -0.005850     -0.004097
      4.63545      6.59264      6.30021        -0.005659      0.001895      0.003140
      1.54488      0.14193      3.65873         0.005659     -0.001895     -0.003140
      1.54104      3.75468      1.16519         0.004778      0.003974      0.006942
      4.63929      2.97989      8.79375        -0.004778     -0.003974     -0.006942
 -----------------------------------------------------------------------------------
    total drift:                                0.000000     -0.000000     -0.000000
